# The study of a defect for S2: KLuBr4

Its self-consistent runs, the preliminary ones and those for corrections included. Energies and band edges depend on the cutoff and k-points, and different programs and functionals share no zero. A gap that is reported also takes in k-points off these meshes
| Program | Functional | Cutoff (eV) | Cell | Å³/atom | k-points | Energy (eV) | Band edges on its mesh (eV) | Pressure (GPa) | Largest force (eV/Å) |
| --- | --- | --- | --- | --- | --- | --- | --- | --- | --- |
| Our DFT code | r2scan+rvv10 | 500 | K4Lu4Br16 | 33.691 | 6 | −109843.32368 | 2.3522 7.0480 | −0.185 | 0.0515 |
| Our DFT code | r2scan+rvv10 | 500 | K4Lu4Br16 | 33.539 | 6 | −109843.32695 | 2.3945 7.0970 | 0.005 | 0.0060 |
| Our DFT code | r2scan+rvv10 | 500 | K4Lu4Br16 | 33.539 | 21 | −109843.32723 | 2.3945 7.0886 | 0.005 | 0.0061 |
| Our DFT code | r2scan (the frozen core as stored) | 500 | K4Lu4Br16 | 33.539 | 6 | −109880.01508 | 2.4020 7.1315 | 0.658 | 0.0171 |
| Our DFT code | r2scan (the frozen core as stored) | 500 | K4Lu4Br16 | 33.539 | 21 | −109880.01533 | 2.4020 7.1241 | 0.658 | 0.0171 |
| Our DFT code | r2scan (the frozen core as stored) | 500 | K4Lu4Br16 | 33.539 | 21 | −109880.01533 | 2.4020 7.1241 |  |  |
| Our DFT code | hse06 (the frozen core as stored) | 500 | K4Lu4Br16 | 33.539 | 4 | −109690.79692 | 1.9533 7.4800 |  |  |
| Our DFT code | r2scan (the frozen core as stored) | 500 | K4Lu4Br16 | 33.539 | 12 | −109880.01532 | 2.4020 7.1237 | 0.658 | 0.0171 |
| VASP | r2scan | 330 | K4Lu4Br16 | 33.539 | 12 | −437.77863 |  | 0.811 | 0.0278 |
| VASP | r2scan+rvv10 | 330 | K4Lu4Br16 | 33.539 | 12 | −430.15489 |  | 0.212 | 0.0405 |
| Our DFT code | r2scan | 500 | K4Lu4Br16 | 33.539 | 6 | −109880.01983 | 2.4073 7.1351 | 0.676 | 0.0160 |
| Our DFT code | r2scan | 500 | K4Lu4Br16 | 33.539 | 21 | −109880.02009 | 2.4073 7.1277 | 0.676 | 0.0160 |
| Our DFT code | r2scan | 500 | K4Lu4Br16 | 33.539 | 6 | −109880.01983 | 2.4073 7.1351 |  |  |
| Our DFT code | r2scan | 500 | K4Lu4Br16 | 33.539 | 7 | −109880.01983 | 2.4073 7.1350 |  |  |
| VASP | r2scan+rvv10 | 330 | Ca1 | 43.109 | 56 | −6.74690 |  | −0.239 | 0.0000 |
| VASP | r2scan+rvv10 | 330 | K1 | 76.265 | 35 | −5.71402 |  | −0.085 | 0.0000 |
| VASP | r2scan+rvv10 | 330 | Lu2 | 28.982 | 95 | −74.58813 |  | −0.644 | 0.0000 |
| Our DFT code | r2scan+rvv10 (spin) | 500 | Lu2Br6 | 36.146 | 14 | −46247.11434 | 1.7738 6.4615 | −0.588 | 0.0665 |
| Our DFT code | r2scan+rvv10 | 500 | Lu2Br6 | 32.481 | 10 | −46247.20155 | 3.0421 7.4680 | 0.110 | 0.0125 |
| Our DFT code | r2scan+rvv10 | 500 | Lu2Br6 | 32.677 | 10 | −46247.20200 | 2.9685 7.4154 | 0.001 | 0.0007 |
| Our DFT code | r2scan+rvv10 | 500 | Lu2Br6 | 32.677 | 55 | −46247.20237 | 2.9685 7.2463 | 0.001 | 0.0007 |
| Our DFT code | r2scan+rvv10 (spin) | 500 | K8Lu4Br20 | 30.906 | 6 | −127192.64953 | 3.0545 7.8544 | −0.629 | 0.0583 |
| Our DFT code | r2scan+rvv10 | 500 | K8Lu4Br20 | 29.704 | 5 | −127192.74566 | 3.4355 8.2111 | 0.077 | 0.0270 |
| Our DFT code | r2scan+rvv10 | 500 | K8Lu4Br20 | 29.704 | 16 | −127192.74663 | 3.4354 8.2035 | 0.077 | 0.0267 |
| Our DFT code | r2scan+rvv10 (spin) | 500 | K4Br12 | 33.009 | 10 | −39681.20684 | 1.5678 3.9911 | −0.640 | 0.0572 |
| Our DFT code | r2scan+rvv10 | 500 | K4Br12 | 31.429 | 6 | −39681.26443 | 2.0163 4.3978 | 0.055 | 0.0139 |
| Our DFT code | r2scan+rvv10 | 500 | K4Br12 | 31.429 | 24 | −39681.26421 | 2.0163 4.4145 | 0.055 | 0.0136 |
| Our DFT code | r2scan+rvv10 (spin) | 500 | K2Ca2Br6 | 32.556 | 15 | −23496.24288 | 1.7722 6.8547 | −0.765 | 0.0245 |
| Our DFT code | r2scan+rvv10 | 500 | K2Ca2Br6 | 31.716 | 10 | −23496.26765 | 2.0040 7.0564 | −0.177 | 0.0240 |
| Our DFT code | r2scan+rvv10 | 500 | K2Ca2Br6 | 31.716 | 34 | −23496.26901 | 2.0038 7.0565 | −0.180 | 0.0240 |
